# The vibrations under pressure: In2Ni3Si3, polymorph S9

The nominal charges in In2Ni3Si3 are In +3, Ni +2 and Si -4.

Settings, polymorph S9 of In2Ni3Si3
Our DFT code, 500 eV, 0 K, no spin or spin–orbit coupling; structure and forces: r²SCAN+rVV10
occupations: Gaussian smearing of 0.1 eV; no gap in r²SCAN+rVV10 on the 10×8×3 k-mesh
within 0.02 Å the structure has the symmetry Cm, so a line or a tensor's entry that only P1 allows may be a remnant of the relaxation
error bars cover: half the difference between squeezing and stretching; never the functional's error or temperature
not calculated: wave vectors other than Γ, pressures beyond these cells'

Modes at Γ under pressure, polymorph S9 of In2Ni3Si3: those with the least and the greatest Grüneisen parameter, and the one of highest frequency (one mode can be several of these)
cm⁻¹   symmetry  cm⁻¹ per GPa  Grüneisen
108.0  A         5.60 ± 0.02   4.72
282.7  A         1.48 ± 0.04   0.48
398.6  A         4.70 ± 0.20   1.07
bulk modulus from these cells: 91.1 GPa
modes that soften by more than their error bar: 0 of 45

Wall time and hardware
Our DFT code, r²SCAN+rVV10, the stress and forces of a strained cell: 16 atoms (P1 at rest), 11×8×3 k-points, 500 eV, 10 s (median of 12 runs) on one NVIDIA H100 GPU
Our DFT code, r²SCAN+rVV10, the forces in the squeezed cell: 16 atoms (P1 at rest), 10×8×3 k-points, 500 eV, 4 s (median of 97 runs) on one NVIDIA H100 GPU
Our DFT code, r²SCAN+rVV10, the forces in the stretched cell: 16 atoms (P1 at rest), 10×8×3 k-points, 500 eV, 4 s (median of 97 runs) on one NVIDIA H100 GPU
